# Phonons of CsZnCl3 in DFT: Cs6KTlZn6Au4Cl24

Calculated with VASP (r²SCAN+rVV10) and phonopy.

## The displacements

| Run | Atom | Displacement (Å) | Energy above the undisplaced cell (meV) | Restoring force over displacement (eV/Å²) | Electronic steps |
| --- | --- | --- | --- | --- | --- |
| 1 | Cl 1 | 0.0001 −0.0174 −0.0098 | 1.16 | 5.040 | 13 |
| 2 | Cl 1 | 0.0180 0.0000 0.0087 | 1.04 | 7.179 | 11 |
| 3 | Cl 9 | −0.0002 0.0000 0.0200 | 1.11 | 4.441 | 12 |
| 4 | Cl 9 | 0.0001 −0.0174 −0.0098 | 0.35 | 1.654 | 11 |
| 5 | Cl 9 | 0.0180 0.0000 0.0087 | 0.33 | 1.774 | 12 |
| 6 | Zn 25 | 0.0001 −0.0174 −0.0098 | 1.79 | 8.447 | 12 |
| 7 | Zn 25 | 0.0180 0.0000 0.0087 | 1.06 | 5.336 | 12 |
| 8 | Cs 33 | 0.0001 −0.0174 −0.0098 | 0.38 | 1.721 | 12 |
| 9 | Cs 33 | 0.0180 0.0000 0.0087 | 0.36 | 1.196 | 13 |
| 10 | Cl 1 | −0.0001 0.0174 0.0098 | 0.91 | 5.409 | 12 |
| 11 | Cl 1 | −0.0180 0.0000 −0.0087 | 1.76 | 6.875 | 11 |
| 12 | Cl 9 | 0.0002 0.0000 −0.0200 | 0.70 | 4.609 | 15 |
| 13 | Cl 9 | −0.0001 0.0174 0.0098 | 0.29 | 1.580 | 12 |
| 14 | Cl 9 | −0.0180 0.0000 −0.0087 | 0.39 | 1.842 | 12 |
| 15 | Zn 25 | −0.0001 0.0174 0.0098 | 1.78 | 9.559 | 12 |
| 16 | Cs 33 | −0.0001 0.0174 0.0098 | 0.30 | 1.728 | 12 |
| 17 | Cs 33 | −0.0180 0.0000 −0.0087 | 0.14 | 1.265 | 13 |
| 18 | Zn 25 | −0.0180 0.0000 −0.0087 | 1.06 | 5.335 | 13 |

## The run that the report quotes

```
DAV:   6    -0.489174748817E+03   -0.52515E-04   -0.10281E-02   648   0.163E+00    0.949E-02
DAV:   7    -0.489175047635E+03   -0.29882E-03   -0.30553E-03   624   0.979E-01    0.679E-02
DAV:   8    -0.489175000261E+03    0.47374E-04   -0.52512E-04   656   0.558E-01    0.327E-02
DAV:   9    -0.489174990647E+03    0.96134E-05   -0.14857E-04   656   0.104E-01    0.244E-02
DAV:  10    -0.489174986327E+03    0.43207E-05   -0.41094E-05   496   0.230E-01    0.105E-02
DAV:  11    -0.489174989206E+03   -0.28797E-05   -0.21050E-05   584   0.624E-02    0.621E-03
DAV:  12    -0.489174990249E+03   -0.10422E-05   -0.63270E-06   352   0.828E-02
   1 F= -.48917499E+03 E0= -.48917499E+03  d E =-.145659E-15
```

```
  FREE ENERGIE OF THE ION-ELECTRON SYSTEM (eV)
  ---------------------------------------------------
  free  energy   TOTEN  =      -489.17499025 eV

  energy  without entropy=     -489.17499025  energy(sigma->0) =     -489.17499025
 POSITION                                       TOTAL-FORCE (eV/Angst)
 -----------------------------------------------------------------------------------
      9.90635      0.00000     15.15298         0.006947     -0.000594      0.007666
      9.96901      0.00000      9.69233         0.008687     -0.000572      0.008812
      4.32412     -4.85521      9.69779         0.006544      0.000600      0.005766
      4.38679     -4.85521      4.23713        -0.006008      0.022837     -0.004312
      1.19544      0.00000      1.21807        -0.007486     -0.000825     -0.007703
      1.13277      0.00000      6.67873        -0.006650      0.000384     -0.007324
      6.84033     -4.85521      1.21261        -0.007446      0.001078     -0.008155
      6.77766     -4.85521      6.67327         0.030843      0.043616      0.034219
      4.24833     -7.64762      6.74854         0.016713      0.020264     -0.018684
      4.31100     -7.64762      1.28788         0.001522      0.004937     -0.008776
      9.83056     -2.79241     12.20374         0.002097      0.002786     -0.006162
      9.89322     -2.79241      6.74308         0.000414      0.002164     -0.005378
      6.85345     -7.64762      9.62251        -0.001538      0.005024      0.005513
      6.91612     -7.64762      4.16185        -0.063460      0.062380      0.069235
      1.20856     -2.79241      9.62797        -0.002473      0.003163      0.006710
      1.27123     -2.79241      4.16731        -0.000971      0.002473      0.005802
      4.31100     -2.06280      1.28788         0.001712     -0.004426     -0.005474
      4.24833     -2.06280      6.74854         0.004768     -0.008074     -0.007684
      9.95589     -6.91801      1.28242         0.002726     -0.002781     -0.007255
      9.89322     -6.91801      6.74308         0.002166     -0.001600     -0.004840
      6.91612     -2.06280      4.16185        -0.003558     -0.007904      0.009613
      6.85345     -2.06280      9.62251        -0.001867     -0.005720      0.005245
      1.33389     -6.91801     -1.29334        -0.002281     -0.002856      0.006872
      1.27123     -6.91801      4.16731        -0.002213     -0.002122      0.005961
      5.58211     -6.42457      5.46500         0.027940     -0.173029     -0.074724
      5.64489     -6.44200     -0.00546        -0.000407      0.001758      0.002970
     -0.06266     -1.58679      5.46066        -0.001462      0.006535     -0.000255
      0.00000     -1.58679     -0.00000         0.001162      0.006172     -0.000811
      5.51956     -3.26842     10.91586         0.001000     -0.002738      0.000957
      5.58223     -3.26842      5.45520        -0.006826      0.023504     -0.008532
     -0.06266     -8.12363      5.46066        -0.000067     -0.003314      0.000877
     -0.00000     -8.12363     -0.00000        -0.001141     -0.004468     -0.001385
      3.56387      0.00000      3.97811        -0.008830      0.001921      0.002857
      3.50120      0.00000      9.43877        -0.004288      0.005516      0.006059
      9.20875     -4.85521      3.97265        -0.007821     -0.003312      0.000719
      9.14609     -4.85521      9.43331        -0.006520      0.000075      0.007136
      7.53792      0.00000     12.39294         0.006606      0.003611     -0.008499
      7.60058      0.00000      6.93228         0.008079      0.004365      0.000263
      1.95570     -4.85521      6.93774         0.005378     -0.000594     -0.002535
      2.01836     -4.85521      1.47708         0.008010     -0.000235     -0.004765
 -----------------------------------------------------------------------------------
    total drift:                                0.000665     -0.011175     -0.003042
```

## Frequencies at the wave vectors that the supercell holds, in THz

(0.500, 0.500, 0.000): 0.65 1.01 1.13 1.13 1.37 1.65 1.66 1.80 1.90 1.96 2.06 2.10 2.33 2.57 2.87 3.01 3.30 3.57 3.58 3.66 4.14 4.16 6.50 7.31 7.82 8.59 9.26 9.60 9.86 10.00

(0.000, 0.500, 0.500): 0.87 0.95 1.30 1.37 1.38 1.57 1.66 1.76 1.90 1.90 2.08 2.40 2.68 2.82 3.07 3.18 3.31 3.33 3.41 3.47 4.05 4.38 6.46 7.51 7.70 8.57 9.24 9.67 9.92 10.19
